# Excerpts of the magnetic runs: NiH2BrN (part 2 of 4)

These runs are our DFT code's, and start from VASP's structure. Unless another functional is named they are based on r²SCAN, with a Hubbard U where the polymorph has one.

The nominal charges in NiH2BrN are Ni +2, H +1, Br -1 and N -3.

Peaks in that Monte Carlo, polymorph S1
spins  peak of m's variance (K)  maximum of smoothed C (K)  its height (k_B a spin)
480    11.29                     11.5                       1.84
1536   11.25                     10.7                       1.76
3520   11.14                     11.5                       1.89
peak of m's variance for 8 sets of couplings drawn from the fit's errors, each cooled through half as many temperatures, 480 spins (K): 6.04, 12.25, 12.52, 12.31, 14.31, 14.06, 1.56, 6.09
their standard deviation (K): 4.69
m at the lowest temperature (0.549 K), from the smallest cell to the largest: 0.983, 0.982, 0.981
the largest cell's strongest wavevector at the 46 temperatures below the peak: 0 0.5 0.5 at 46
its highest m there: 0.981

The lowest order after its own relaxation in r²SCAN+U+D4, polymorph S1. A supercell has its own k-mesh, so this energy doesn't compare with the primitive cell's
state         atoms  volume (Å³ an atom)  space group  E (eV)        gap (eV)  moments (μB)
lowest order  40     13.143               C2           -72445.86697  3.331     Ni +0.01,+0.01,+1.66,-1.66,+0.01,+0.01,-1.66,+1.66


Our DFT code, the lowest of the runs with spin–orbit coupling, polymorph S1. Fully relativistic potentials give this energy a zero of its own.
  R²SCAN+U gives a shell that isn't half full too little orbital moment, in an f shell by several times, so its orbital and total
  moments here are unreliable
Magnetization: |M| = 0.0000 μB,  M = (-0.0000, -0.0000, +0.0000) μB
E sigma→0 (E₀):  -72403.439781 eV
--- Hubbard shell moments (per corrected site; Tr N in electrons; μ in μ_B) ---
  shell 0 (Ni): Tr N=8.5185  μ_S=(+0.0006, -0.0075, +0.0000)  μ_L=(+0.0221, -0.0047, -0.0277)  μ=(+0.0227, -0.0122, -0.0277)
  shell 1 (Ni): Tr N=8.5181  μ_S=(+0.0006, +0.0076, -0.0000)  μ_L=(+0.0221, +0.0047, -0.0278)  μ=(+0.0227, +0.0123, -0.0278)
  shell 2 (Ni): Tr N=8.2672  μ_S=(-0.0000, +1.7088, +0.0001)  μ_L=(-0.0002, +0.0828, +0.0003)  μ=(-0.0002, +1.7916, +0.0004)
  shell 3 (Ni): Tr N=8.2672  μ_S=(-0.0000, -1.7088, +0.0001)  μ_L=(-0.0002, -0.0828, +0.0003)  μ=(-0.0002, -1.7916, +0.0004)
  shell 4 (Ni): Tr N=8.5185  μ_S=(-0.0006, +0.0075, -0.0000)  μ_L=(-0.0221, +0.0047, +0.0277)  μ=(-0.0227, +0.0122, +0.0277)
  (the other shells' lines are left out)



Our DFT code, high-frequency dielectric tensor by linear response in HSE06, polymorph S1, and the hybrid's share of exact exchange
  3.607    0.007   -0.460
  0.007    3.837    0.004
 -0.460    0.004    3.836
3 / trace = 3 / 11.280 = 0.266
Our DFT code warned that the k-mesh looks too coarse for this response.

On the structure relaxed in r2SCAN+EpsX+D4, polymorph S1 (40 atoms, C2, 12.869 Å³ an atom). The gaps are between the points of a coarse k-mesh, and so are upper limits
method and order                E (eV)        gap (eV)  net moment (μB)  moments (μB)
r2SCAN+EpsX+D4, lowest order    -72433.65745  5.42      0.0              Ni +0.02,+0.02,+1.65,-1.65,+0.02,+0.02,-1.65,+1.65
r2SCAN+EpsX+D4, parallel spins  -72433.64717  5.339     8.0              Ni +0.02,+0.02,+1.65,+1.65,+0.02,+0.02,+1.65,+1.65
HSE06+D4, lowest order          -72332.08816  3.554     0.0              Ni +0.02,+0.01,+1.58,-1.58,+0.01,+0.02,-1.58,+1.58 Br +0.11,+0.09,-0.09,-0.11,-0.11,-0.09,+0.09,+0.11

The lowest order's own cell after that relaxation, and its moments over 0.3 μB, polymorph S1
a =  -0.0003  -3.7662  -0.0007  (Å; length 3.766)
b =  -7.3651  -0.0024  -9.3387  (Å; length 11.894)
c =   7.1376  -0.0011  -9.5070  (Å; length 11.888)
element  fractional position   moment (μB)
Ni       0.5109 0.2583 0.1116  +1.65
Ni       0.5105 0.7415 0.8890  -1.65
Ni       0.0107 0.7584 0.6116  -1.65
Ni       0.0107 0.2414 0.3891  +1.65

Starting structure, polymorph S10, as r²SCAN+rVV10 relaxed it
atoms  volume (Å³ an atom)
20     12.737

Our DFT code, linear response in r²SCAN+U, polymorph S10, in a first state, with U in = Ni 4.0 eV, cell repeated 2×2×1
Crystal: 80 atoms, lattice volume = 1018.932 Å³
Ni (atom 12 and its equivalents): n₀ = 8.6474, χ₀ = -0.1691 eV⁻¹, χ = -0.0716 eV⁻¹, U = 8.045 eV
Ni (atom 14 and its equivalents): n₀ = 8.3140, χ₀ = -0.1061 eV⁻¹, χ = -0.0736 eV⁻¹, U = 4.169 eV

Our DFT code, linear response in r²SCAN+U, polymorph S10, in the lowest state of an earlier search, with U in = Ni 6.11 eV, cell repeated 2×2×1
Crystal: 80 atoms, lattice volume = 1018.932 Å³
Ni (atom 12 and its equivalents): n₀ = 8.5958, χ₀ = -0.1531 eV⁻¹, χ = -0.0744 eV⁻¹, U = 6.913 eV
Ni (atom 14 and its equivalents): n₀ = 8.2537, χ₀ = -0.0800 eV⁻¹, χ = -0.0605 eV⁻¹, U = 4.019 eV

Our DFT code, linear response in r²SCAN+U, polymorph S10, in the lowest state of the search below, with U in = Ni 5.47 eV, cell repeated 2×2×1
Crystal: 80 atoms, lattice volume = 1018.932 Å³
Ni (atom 12 and its equivalents): n₀ = 8.6132, χ₀ = -0.1580 eV⁻¹, χ = -0.0741 eV⁻¹, U = 7.156 eV
Ni (atom 14 and its equivalents): n₀ = 8.2716, χ₀ = -0.0875 eV⁻¹, χ = -0.0645 eV⁻¹, U = 4.064 eV

U by element, polymorph S10. The U used comes from the state before the last search, as the mean over that element's sites, and the last column is how far it moves when recalculated in that search's lowest state
element  U used (eV)  from             change (eV)
Ni       5.47         linear response  0.14

Occupation-matrix control in r²SCAN+U, polymorph S10, Ni with 8 electrons: 12 of 12 starts converged, and the lowest 10 end within 1 meV an ion of each other. Heights are counted from the state that the search began with, which lies below them all
above lowest (eV an ion)  gap (eV)  moments (μB)
0.2712                    0.81      Ni |m| 1.56 to 1.65

Our DFT code, U-ramping in r²SCAN+U, polymorph S10 (some columns)
ramp step   1: up U = 0.0000 eV  F+E_penalty+E_count = -36226.60519157 eV  (n_scf = 27, accepted)
ramp step   2: up U = 0.2500 eV  F+E_penalty+E_count = -36226.32592259 eV  (n_scf = 12, accepted)
ramp step   3: up U = 0.5000 eV  F+E_penalty+E_count = -36226.05008429 eV  (n_scf = 12, accepted)
ramp step   4: up U = 1.0000 eV  F+E_penalty+E_count = -36225.50823007 eV  (n_scf = 15, accepted)
ramp step   5: up U = 1.5000 eV  F+E_penalty+E_count = -36224.97886067 eV  (n_scf = 16, accepted)
ramp step   6: up U = 2.2500 eV  F+E_penalty+E_count = -36224.20702400 eV  (n_scf = 20, accepted)
ramp step   7: up U = 3.0000 eV  F+E_penalty+E_count = -36223.46067076 eV  (n_scf = 22, accepted)
ramp step   8: up U = 3.7500 eV  F+E_penalty+E_count = -36222.73883858 eV  (n_scf = 32, accepted)
ramp step   9: up U = 4.5000 eV  F+E_penalty+E_count = -36222.04056682 eV  (n_scf = 34, accepted)
ramp step  10: up U = 5.2500 eV  F+E_penalty+E_count = -36221.36546689 eV  (n_scf = 33, accepted)
ramp step  11: up U = 5.4700 eV  F+E_penalty+E_count = -36221.17171397 eV  (n_scf = 29, accepted)

The routes to the ground state at that U, polymorph S10. Each is named for its start, which the run is free to leave. The fillings tried have the nominal charge's count of electrons, or one within an electron of it. Where none of them beat the state that the search began with, an element's lowest filling is that state's
route                          E (eV)        gap (eV)  moments (μB)
lowest of all                  -36221.18447  3.312     Ni +0.00,+0.00,+1.65,+1.65
each element's lowest filling  -36221.18256  3.236     Ni +0.01,+0.01,+1.65,+1.65
Our code's search              -36221.18447  3.312     Ni +0.00,+0.00,+1.65,+1.65
U-ramping                      -36221.17171  3.26      Ni +0.01,+0.01,+1.65,+1.65

Unlike fillings after relaxation of the cell and atoms in r²SCAN+U+D4, polymorph S10. The spin orders are calculated on filling 1
state      atoms  volume (Å³ an atom)  space group  E (eV)        gap (eV)  moments (μB)
filling 1  20     13.322               P-1          -36222.71249  3.191     Ni -0.01,-0.01,+1.67,+1.67
filling 2  20     13.51                P-1          -36223.61433  2.611     Ni +1.67,+1.67,+1.67,+1.67

The same in HSE06+D4, polymorph S10
state      E (eV)        gap (eV)  moments (μB)
filling 2  -36165.62892  2.749     Ni +1.61,+1.61,+1.60,+1.60 Br +0.11,+0.14,+0.14,+0.11
filling 1  -36165.96618  3.505     Ni -0.01,-0.01,+1.60,+1.60 Br +0.12,+0.08,+0.08,+0.12

The primitive cell to which the supercells and wavevectors below refer, and its spins, polymorph S10
a =   3.7889   0.0136   0.0345  (Å; length 3.789)
b =  -0.2330   6.2384  -0.0022  (Å; length 6.243)
c =  -0.1427  -1.8292  11.2695  (Å; length 11.418)
element  fractional position   moment (μB)
Ni       0.2583 0.6408 0.6317  +1.67
Ni       0.7430 0.3598 0.3679  +1.67

Collinear spin orders in r²SCAN+U, polymorph S10: the lowest 14 of 40, each against parallel spins in its own supercell (rows of the matrix on the primitive cell)
supercell    spins     above parallel (meV a primitive cell)  gap (eV)
100/011/002  uudd      -2.335                                 3.21
100/020/001  uudd      -2.256                                 3.23
100/010/002  uudd      -1.172                                 3.27
101/011/004  uuuddddu  1.069                                  3.26
201/011/002  uuuddudd  1.112                                  3.27
103/010/004  uuuudddd  1.154                                  3.30
103/010/004  uuuddddu  1.167                                  3.29
201/011/002  uuuudddd  1.176                                  3.29
103/011/004  uuuddudd  1.187                                  3.25
100/020/001  uddu      2.428                                  3.28
100/011/002  uddu      2.493                                  3.29
101/010/003  uuuddd    2.904                                  3.26
120/030/001  uuuddd    3.182                                  3.28
103/010/004  uududdud  3.355                                  3.31

The order that is called the lowest from here on, polymorph S10
uudd in 100/011/002

Heisenberg fit, E = −Σ J s·s′ over pairs of unit spins within 9.75 Å, polymorph S10: 40 orders, rms energy 4.321 meV, rms miss of an order that is left out 0.246 meV
pair   distance (Å)  pairs a cell  J (meV)         error (meV)
Ni–Ni  3.74–3.75     2             1.071           0.037
Ni–Ni  3.79–3.79     2             1.478           0.029
Ni–Ni  6.03–6.03     1             -0.074          0.058
Ni–Ni  6.16–6.16     1             -0.083          0.056
Ni–Ni  6.24–6.24     2             -0.019          0.026
Ni–Ni  6.53–6.53     1             -0.053          0.052
Ni–Ni  6.55–6.55     1             -0.038          0.050
Ni–Ni  7.19–7.19     2             -0.189          0.028
Ni–Ni  7.41–7.41     2             -0.156          0.028
Ni–Ni  7.58–7.58     2             -0.355          0.023
Ni–Ni  7.98–7.98     1             -0.035          0.049
Ni–Ni  8.25–8.25     2             -0.049          0.035
Ni–Ni  8.35–8.35     1             -0.009          0.043
Ni–Ni  9.02–9.02     1             not determined
Ni–Ni  9.05–9.06     2             not determined
Ni–Ni  9.13–9.13     1             not determined
Ni–Ni  9.65–9.65     2             -0.022          0.020
Ni–Ni  9.75–9.75     1             not determined




Classical Monte Carlo on the fitted couplings, without anisotropy, polymorph S10. Those that aren't determined keep the damped fit's own values. The order parameter m is the root of the spins' share in their strongest wavevector, and the other columns are the largest cell's. χ is from the net moment's mean square with nothing subtracted, so in a cell with a net moment it grows with the cell
T (K)  m, 480 spins  m, 896 spins  m, 2880 spins  C (k_B a spin)  χ (μB/T a spin)  net moment / saturation  wavevector
3.22   0.866         0.873         0.875          1.25            0.0452           0.008                    0 0.5 0.5
4.28   0.826         0.829         0.816          0.91            0.0466           0.010                    0 0.5 0.5
5.29   0.776         0.789         0.772          1.05            0.0494           0.011                    0 0.5 0.5
7.02   0.676         0.700         0.689          1.44            0.0507           0.013                    0 0.5 0.5
9.31   0.537         0.537         0.518          1.27            0.0576           0.016                    0 0.5 0.5
11.5   0.397         0.305         0.213          1.64            0.0625           0.019                    0 0.5 0.333
15.3   0.227         0.178         0.111          0.73            0.059            0.021                    0 0.5 0.333
20     0.183         0.140         0.086          0.52            0.0445           0.020                    0.05 0.5 0.167
25.1   0.165         0.127         0.077          0.32            0.0358           0.021                    0 0.417 0.833

Peaks in that Monte Carlo, polymorph S10
spins  peak of m's variance (K)  maximum of smoothed C (K)  its height (k_B a spin)
480    7.69                      11.5                       1.76
896    8.78                      10.7                       1.66
2880   10.33                     10.7                       1.73
peak of m's variance for 8 sets of couplings drawn from the fit's errors, each cooled through half as many temperatures, 480 spins (K): 11.55, 9.0, 4.33, 10.94, 5.59, 5.38, 11.47, 0.85
their standard deviation (K): 3.94
m at the lowest temperature (0.549 K), from the smallest cell to the largest: 0.979, 0.980, 0.979
the largest cell's strongest wavevector at the 45 temperatures below the peak: 0 0.5 0.5 at 45
its highest m there: 0.979

The lowest order after its own relaxation in r²SCAN+U+D4, polymorph S10. A supercell has its own k-mesh, so this energy doesn't compare with the primitive cell's
state         atoms  volume (Å³ an atom)  space group  E (eV)        gap (eV)  moments (μB)
lowest order  40     13.322               P-1          -72445.42497  3.198     Ni +0.01,+0.01,+1.66,+1.66,+0.01,+0.01,-1.67,-1.67



Our DFT code, the lowest of the runs with spin–orbit coupling, polymorph S10. Fully relativistic potentials give this energy a zero of its own.
  R²SCAN+U gives a shell that isn't half full too little orbital moment, in an f shell by several times, so its orbital and total
  moments here are unreliable
Magnetization: |M| = 0.0000 μB,  M = (-0.0000, -0.0000, -0.0000) μB
E sigma→0 (E₀):  -72403.026900 eV
--- Hubbard shell moments (per corrected site; Tr N in electrons; μ in μ_B) ---
  shell 0 (Ni): Tr N=8.5407  μ_S=(-0.0081, +0.0003, +0.0001)  μ_L=(-0.0076, +0.0097, +0.0225)  μ=(-0.0156, +0.0100, +0.0225)
  shell 1 (Ni): Tr N=8.5407  μ_S=(-0.0080, +0.0003, +0.0001)  μ_L=(-0.0076, +0.0097, +0.0225)  μ=(-0.0156, +0.0100, +0.0225)
  shell 2 (Ni): Tr N=8.2553  μ_S=(+1.7199, +0.0000, -0.0001)  μ_L=(+0.0835, -0.0000, -0.0005)  μ=(+1.8034, -0.0000, -0.0006)
  shell 3 (Ni): Tr N=8.2553  μ_S=(+1.7199, +0.0000, -0.0001)  μ_L=(+0.0835, -0.0000, -0.0005)  μ=(+1.8034, -0.0000, -0.0006)
  shell 4 (Ni): Tr N=8.5407  μ_S=(+0.0081, -0.0003, -0.0001)  μ_L=(+0.0076, -0.0097, -0.0225)  μ=(+0.0156, -0.0100, -0.0225)
  (the other shells' lines are left out)

Our DFT code, high-frequency dielectric tensor by linear response in HSE06, polymorph S10, and the hybrid's share of exact exchange
  3.648    0.118   -0.029
  0.118    3.363    0.294
 -0.029    0.294    3.930
3 / trace = 3 / 10.940 = 0.274
Our DFT code warned that the k-mesh looks too coarse for this response.

On the structure relaxed in r2SCAN+EpsX+D4, polymorph S10 (40 atoms, P-1, 13.034 Å³ an atom). The gaps are between the points of a coarse k-mesh, and so are upper limits
method and order                E (eV)        gap (eV)  net moment (μB)  moments (μB)
r2SCAN+EpsX+D4, lowest order    -72433.02403  5.344     0.0              Ni +0.02,+0.02,+1.66,+1.66,+0.01,+0.01,-1.66,-1.66
r2SCAN+EpsX+D4, parallel spins  -72433.01766  5.364     8.0              Ni +0.02,+0.02,+1.66,+1.66,+0.02,+0.02,+1.66,+1.66
HSE06+D4, lowest order          -72332.16152  3.462     0.0              Ni -0.00,-0.00,+1.59,+1.59,+0.00,+0.00,-1.59,-1.59 Br +0.12,+0.08,+0.08,+0.12,-0.12,-0.08,-0.08,-0.12

The lowest order's own cell after that relaxation, and its moments over 0.3 μB, polymorph S10
a =   3.7800   0.0106   0.0373  (Å; length 3.780)
b =  -0.3687   4.3597  11.1300  (Å; length 11.959)
c =   0.4746 -12.3804   0.0219  (Å; length 12.389)
element  fractional position   moment (μB)
Ni       0.2577 0.6320 0.4952  +1.66
Ni       0.7436 0.3676 0.5043  +1.66
Ni       0.2575 0.6320 0.9952  -1.66
Ni       0.7438 0.3676 0.0043  -1.66

Starting structure, polymorph S3, as r²SCAN+rVV10 relaxed it
atoms  volume (Å³ an atom)
40     12.632

Our DFT code, linear response in r²SCAN+U, polymorph S3, in a first state, with U in = Ni 4.0 eV, cell repeated 2×1×1
Crystal: 80 atoms, lattice volume = 1010.530 Å³
Ni (atom 24 and its equivalents): n₀ = 8.6493, χ₀ = -0.1681 eV⁻¹, χ = -0.0736 eV⁻¹, U = 7.641 eV
Ni (atom 25 and its equivalents): n₀ = 8.6460, χ₀ = -0.1794 eV⁻¹, χ = -0.0766 eV⁻¹, U = 7.477 eV
Ni (atom 26 and its equivalents): n₀ = 8.3194, χ₀ = -0.1083 eV⁻¹, χ = -0.0756 eV⁻¹, U = 3.997 eV
Ni (atom 27 and its equivalents): n₀ = 8.3192, χ₀ = -0.1080 eV⁻¹, χ = -0.0755 eV⁻¹, U = 3.990 eV
Ni (atom 28 and its equivalents): n₀ = 8.6459, χ₀ = -0.1795 eV⁻¹, χ = -0.0766 eV⁻¹, U = 7.473 eV
Ni (atom 29 and its equivalents): n₀ = 8.6494, χ₀ = -0.1682 eV⁻¹, χ = -0.0736 eV⁻¹, U = 7.641 eV
Ni (atom 30 and its equivalents): n₀ = 8.3202, χ₀ = -0.1082 eV⁻¹, χ = -0.0756 eV⁻¹, U = 3.992 eV
Ni (atom 31 and its equivalents): n₀ = 8.3193, χ₀ = -0.1081 eV⁻¹, χ = -0.0755 eV⁻¹, U = 3.994 eV

Our DFT code, linear response in r²SCAN+U, polymorph S3, in the lowest state of the search below, with U in = Ni 5.78 eV, cell repeated 2×1×1
Crystal: 80 atoms, lattice volume = 1010.530 Å³
Ni (atom 24 and its equivalents): n₀ = 8.6033, χ₀ = -0.1544 eV⁻¹, χ = -0.0743 eV⁻¹, U = 6.980 eV
Ni (atom 25 and its equivalents): n₀ = 8.5759, χ₀ = -0.1590 eV⁻¹, χ = -0.0781 eV⁻¹, U = 6.503 eV
Ni (atom 26 and its equivalents): n₀ = 8.2674, χ₀ = -0.0853 eV⁻¹, χ = -0.0634 eV⁻¹, U = 4.048 eV
Ni (atom 27 and its equivalents): n₀ = 8.2672, χ₀ = -0.0851 eV⁻¹, χ = -0.0633 eV⁻¹, U = 4.041 eV
Ni (atom 28 and its equivalents): n₀ = 8.5759, χ₀ = -0.1590 eV⁻¹, χ = -0.0781 eV⁻¹, U = 6.503 eV
Ni (atom 29 and its equivalents): n₀ = 8.6043, χ₀ = -0.1546 eV⁻¹, χ = -0.0742 eV⁻¹, U = 7.004 eV
Ni (atom 30 and its equivalents): n₀ = 8.2677, χ₀ = -0.0852 eV⁻¹, χ = -0.0633 eV⁻¹, U = 4.045 eV
Ni (atom 31 and its equivalents): n₀ = 8.2675, χ₀ = -0.0852 eV⁻¹, χ = -0.0633 eV⁻¹, U = 4.047 eV



Occupation-matrix control in r²SCAN+U, polymorph S3, Ni with 8 electrons: 12 of 12 starts converged (the shell has 10 high-spin fillings), and the lowest 10 are listed. Heights are counted from the state that the search began with, which lies below them all
start                               above lowest (eV an ion)  gap (eV)  moments (μB)
↑ z2 xz yz x2-y2 xy, ↓ xz yz xy     0.1941                    0.95      Ni |m| 1.56 to 1.66 Br |m| 0.08 to 0.10
↑ z2 xz yz x2-y2 xy, ↓ z2 xz xy     0.1941                    0.95      Ni |m| 1.56 to 1.66 Br |m| 0.08 to 0.10
↑ z2 xz yz x2-y2 xy, ↓ z2 yz xy     0.1941                    0.95      Ni |m| 1.56 to 1.66 Br |m| 0.08 to 0.10
↑ z2 xz yz x2-y2 xy, ↓ xz yz x2-y2  0.1941                    0.95      Ni |m| 1.56 to 1.66 Br |m| 0.08 to 0.10
↑ z2 xz yz x2-y2 xy, ↓ xz x2-y2 xy  0.1941                    0.95      Ni |m| 1.56 to 1.66 Br |m| 0.08 to 0.10
↑ z2 xz yz x2-y2 xy, ↓ yz x2-y2 xy  0.1941                    0.95      Ni |m| 1.56 to 1.66 Br |m| 0.08 to 0.10
↑ z2 xz yz x2-y2 xy, ↓ z2 xz x2-y2  0.1941                    0.95      Ni |m| 1.56 to 1.66 Br |m| 0.08 to 0.10
↑ z2 xz yz x2-y2 xy, ↓ z2 yz x2-y2  0.1941                    0.95      Ni |m| 1.56 to 1.66 Br |m| 0.08 to 0.10
↑ z2 xz yz x2-y2 xy, ↓ z2 x2-y2 xy  0.1941                    0.95      Ni |m| 1.56 to 1.66 Br |m| 0.08 to 0.10
↑ z2 xz yz x2-y2 xy, ↓ z2 xz yz     0.5670                    1.24      Ni |m| 1.49 to 1.66 Br |m| 0.08 to 0.12

Our DFT code, U-ramping in r²SCAN+U, polymorph S3 (some columns)
ramp step   1: up U = 0.0000 eV  F+E_penalty+E_count = -72453.23786405 eV  (n_scf = 29, accepted)
ramp step   2: up U = 0.2500 eV  F+E_penalty+E_count = -72452.67144426 eV  (n_scf = 17, accepted)
ramp step   3: up U = 0.5000 eV  F+E_penalty+E_count = -72452.11244493 eV  (n_scf = 17, accepted)
ramp step   4: up U = 1.0000 eV  F+E_penalty+E_count = -72451.01561585 eV  (n_scf = 21, accepted)
ramp step   5: up U = 1.5000 eV  F+E_penalty+E_count = -72449.94554927 eV  (n_scf = 23, accepted)
ramp step   6: up U = 2.2500 eV  F+E_penalty+E_count = -72448.38775449 eV  (n_scf = 30, accepted)
ramp step   7: up U = 3.0000 eV  F+E_penalty+E_count = -72446.88475355 eV  (n_scf = 41, accepted)
ramp step   8: up U = 3.7500 eV  F+E_penalty+E_count = -72445.43826075 eV  (n_scf = 48, accepted)
ramp step   9: up U = 4.5000 eV  F+E_penalty+E_count = -72444.04759892 eV  (n_scf = 83, accepted)
ramp step  10: up U = 5.2500 eV  F+E_penalty+E_count = — eV  (n_scf = 90, rejected: unconverged)
ramp step  11: up U = 4.8750 eV  F+E_penalty+E_count = — eV  (n_scf = 90, rejected: unconverged)
ramp step  12: up U = 4.6875 eV  F+E_penalty+E_count = -72443.70868577 eV  (n_scf = 66, accepted)
ramp step  13: up U = 4.8750 eV  F+E_penalty+E_count = -72443.37317655 eV  (n_scf = 56, accepted)
ramp step  14: up U = 5.2500 eV  F+E_penalty+E_count = -72442.71231395 eV  (n_scf = 61, accepted)
(the later steps, up to the full U, are left out; the next table has where the ramp ended)

The routes to the ground state at that U, polymorph S3. Each is named for its start, which the run is free to leave. The fillings tried have the nominal charge's count of electrons, or one within an electron of it. Where none of them beat the state that the search began with, an element's lowest filling is that state's
route                          E (eV)        gap (eV)  moments (μB)
lowest of all                  -72441.82181  3.477     Ni +0.00,+0.00,+1.65,+1.65,+0.00,+0.00,+1.65,+1.65
each element's lowest filling  -72441.74124  3.359     Ni +0.00,+0.01,+1.65,+1.65,+0.00,+0.00,+1.65,+1.65
Our code's search              -72441.82181  3.477     Ni +0.00,+0.00,+1.65,+1.65,+0.00,+0.00,+1.65,+1.65
U-ramping                      -72441.80117  3.455     Ni +0.00,+0.00,+1.65,+1.65,+0.00,+0.00,+1.65,+1.65

Unlike fillings after relaxation of the cell and atoms in r²SCAN+U+D4, polymorph S3. The spin orders are calculated on filling 1
state      atoms  volume (Å³ an atom)  space group  E (eV)       gap (eV)  moments (μB)
filling 1  40     13.261               P1           -72445.0268  3.243     Ni -0.01,-0.01,+1.67,+1.67,+0.01,-0.01,+1.67,+1.67
filling 2  40     13.446               P1           -72446.5819  2.132     Ni +1.68,+1.70,+1.67,+1.68,+1.68,+1.68,+1.68,+1.67

The same in HSE06+D4, polymorph S3
state      E (eV)        gap (eV)  moments (μB)
filling 2  -72330.82829  1.934     Ni +1.61,+1.62,+1.60,+1.61,+1.62,+1.61,+1.61,+1.60 Br +0.11,+0.15,+0.14,+0.11,+0.11,+0.14,+0.15,+0.12
filling 1  -72331.83253  3.397     Ni -0.01,-0.02,+1.60,+1.60,+0.02,-0.01,+1.60,+1.60 Br +0.11,+0.09,+0.10,+0.11,+0.11,+0.09,+0.09,+0.11

The primitive cell to which the supercells and wavevectors below refer, and its spins, polymorph S3
a =   3.7758   0.0530  -0.0639  (Å; length 3.777)
b =   0.0877  12.1082   0.1058  (Å; length 12.109)
c =  -0.4304  -2.9397  11.5849  (Å; length 11.960)
element  fractional position   moment (μB)
Ni       0.9846 0.3695 0.9989  +1.67
Ni       0.9976 0.1441 0.5253  +1.67
Ni       0.5130 0.8658 0.5025  +1.67
Ni       0.4655 0.6459 0.0245  +1.67

Collinear spin orders in r²SCAN+U, polymorph S3: the lowest 14 of 32, each against parallel spins in its own supercell (rows of the matrix on the primitive cell)
supercell    spins     above parallel (meV a primitive cell)  gap (eV)
100/010/001  uddu      -7.049                                 3.30
100/011/002  ududdudu  -5.617                                 3.32
100/010/002  udddduuu  -5.428                                 3.27
100/010/002  uuuddddu  -5.304                                 3.26
100/010/001  uddd      -4.297                                 3.34
100/010/002  ududdudu  -2.453                                 3.24
100/010/002  uudddduu  -2.196                                 3.31
100/010/002  uuuudddd  -1.933                                 3.35
100/010/001  uduu      -0.665                                 3.34
100/010/001  udud      -0.434                                 3.36
100/010/001  uudu      -0.313                                 3.31
100/010/001  uuud      0.036                                  3.40
100/011/002  udduduud  0.885                                  3.33
100/010/002  uduududd  0.901                                  3.35

The order that is called the lowest from here on, polymorph S3
uddu in 100/010/001

Heisenberg fit, E = −Σ J s·s′ over pairs of unit spins within 8.0 Å, polymorph S3: 32 orders, rms energy 6.606 meV, rms miss of an order that is left out 1.084 meV
pair   distance (Å)  pairs a cell  J (meV)         error (meV)
Ni–Ni  3.78–3.82     8             1.340           0.045
Ni–Ni  5.68–5.70     2             -0.265          0.115
Ni–Ni  6.53–6.57     4             -0.759          0.082
Ni–Ni  6.65–6.65     1             -0.521          0.378
Ni–Ni  6.79–6.79     1             -0.229          0.374
Ni–Ni  6.88–6.88     1             not determined
Ni–Ni  6.99–6.99     1             not determined
Ni–Ni  7.36–7.36     1             -0.221          0.156
Ni–Ni  7.43–7.43     1             -0.461          0.153
Ni–Ni  7.55–7.60     6             -0.176          0.104
Ni–Ni  7.64–7.68     3             -0.133          0.083
Ni–Ni  7.69–7.69     1             -0.181          0.142
Ni–Ni  7.75–7.76     2             -0.168          0.101
Ni–Ni  8.00–8.00     1             not determined




Classical Monte Carlo on the fitted couplings, without anisotropy, polymorph S3. Those that aren't determined keep the damped fit's own values. The order parameter m is the root of the spins' share in their strongest wavevector, and the other columns are the largest cell's. χ is from the net moment's mean square with nothing subtracted, so in a cell with a net moment it grows with the cell
T (K)  m, 640 spins  m, 896 spins  m, 2880 spins  C (k_B a spin)  χ (μB/T a spin)  net moment / saturation  wavevector
2.42   0.925         0.912         0.919          0.92            0.0306           0.006                    0.1 0 0
3.21   0.899         0.882         0.890          1.04            0.0306           0.007                    0.1 0 0
4.26   0.864         0.838         0.851          1.24            0.0307           0.008                    0.1 0 0
5.27   0.818         0.803         0.807          1.17            0.0309           0.009                    0.1 0 0
7      0.742         0.710         0.706          1.22            0.032            0.010                    0.1 0 0
9.28   0.569         0.538         0.434          1.70            0.0372           0.013                    0.05 0 0
11.5   0.354         0.321         0.209          1.42            0.036            0.014                    0.05 0 0
15.2   0.205         0.180         0.109          0.74            0.0394           0.017                    0.1 0 0
20     0.177         0.154         0.092          0.50            0.0352           0.018                    0.1 0 0

Peaks in that Monte Carlo, polymorph S3
spins  peak of m's variance (K)  maximum of smoothed C (K)  its height (k_B a spin)
640    10.27                     10.7                       1.82
896    9.72                      10                         1.70
2880   7.73                      9.28                       1.62
peak of m's variance for 8 sets of couplings drawn from the fit's errors, each cooled through half as many temperatures, 640 spins (K): 11.14, 9.08, 8.3, 12.51, 10.01, 10.24, 7.95, 3.68
their standard deviation (K): 2.65
m at the lowest temperature (0.727 K), from the smallest cell to the largest: 0.979, 0.974, 0.977
the largest cell's strongest wavevector at the 36 temperatures below the peak: 0.1 0 0 at 36
its highest m there: 0.977

The lowest order after its own relaxation in r²SCAN+U+D4, polymorph S3
state         atoms  volume (Å³ an atom)  space group  E (eV)        gap (eV)  moments (μB)
lowest order  40     13.261               P1           -72445.03374  3.297     Ni +0.01,+0.01,+1.67,-1.67,+0.00,+0.01,-1.67,+1.67



Our DFT code, the lowest of the runs with spin–orbit coupling, polymorph S3. Fully relativistic potentials give this energy a zero of its own.
  R²SCAN+U gives a shell that isn't half full too little orbital moment, in an f shell by several times, so its orbital and total
  moments here are unreliable
Magnetization: |M| = 0.0018 μB,  M = (-0.0000, -0.0013, +0.0013) μB
E sigma→0 (E₀):  -72402.623824 eV
--- Hubbard shell moments (per corrected site; Tr N in electrons; μ in μ_B) ---
  shell 0 (Ni): Tr N=8.5210  μ_S=(-0.0069, +0.0006, +0.0040)  μ_L=(-0.0079, +0.0017, -0.0001)  μ=(-0.0147, +0.0023, +0.0039)
  shell 1 (Ni): Tr N=8.4715  μ_S=(+0.0123, -0.0019, -0.0068)  μ_L=(+0.0056, -0.0119, -0.0033)  μ=(+0.0179, -0.0138, -0.0101)
  shell 2 (Ni): Tr N=8.2493  μ_S=(+1.4815, -0.2164, -0.8622)  μ_L=(+0.0720, -0.0135, -0.0447)  μ=(+1.5536, -0.2299, -0.9068)
  shell 3 (Ni): Tr N=8.2496  μ_S=(-1.4818, +0.2165, +0.8623)  μ_L=(-0.0722, +0.0133, +0.0448)  μ=(-1.5540, +0.2298, +0.9071)
  shell 4 (Ni): Tr N=8.4887  μ_S=(+0.0045, -0.0001, -0.0022)  μ_L=(-0.0039, +0.0557, +0.0073)  μ=(+0.0006, +0.0556, +0.0051)
  (the other shells' lines are left out)



Our DFT code, high-frequency dielectric tensor by linear response in HSE06, polymorph S3, and the hybrid's share of exact exchange
  3.721    0.028    0.058
  0.028    4.079    0.056
  0.058    0.056    3.218
3 / trace = 3 / 11.018 = 0.272
Our DFT code warned that the k-mesh looks too coarse for this response.

On the structure relaxed in r2SCAN+EpsX+D4, polymorph S3 (40 atoms, P1, 12.912 Å³ an atom). The gaps are between the points of a coarse k-mesh, and so are upper limits
method and order                E (eV)        gap (eV)  net moment (μB)  moments (μB)
r2SCAN+EpsX+D4, lowest order    -72433.20926  5.378     0.0              Ni +0.02,+0.02,+1.65,-1.66,+0.01,+0.02,-1.66,+1.65
r2SCAN+EpsX+D4, parallel spins  -72433.19938  5.373     8.0              Ni +0.02,+0.02,+1.66,+1.66,+0.02,+0.02,+1.66,+1.65
HSE06+D4, lowest order          -72332.13567  3.345     0.0              Ni -0.00,+0.01,+1.58,-1.58,+0.01,-0.00,-1.58,+1.58 Br -0.11,+0.09,-0.09,+0.11,+0.11,-0.09,+0.09,-0.11

The lowest order's own cell after that relaxation, and its moments over 0.3 μB, polymorph S3
a =   3.7662   0.0324  -0.0479  (Å; length 3.767)
b =   0.0240  11.9261   0.0827  (Å; length 11.926)
c =  -0.3663  -2.9149  11.4836  (Å; length 11.853)
element  fractional position   moment (μB)
Ni       0.9803 0.3695 0.9995  +1.66
Ni       0.0072 0.1437 0.5234  -1.66
Ni       0.5148 0.8658 0.5027  -1.66
Ni       0.4721 0.6460 0.0232  +1.65

Starting structure, polymorph S5, as r²SCAN+rVV10 relaxed it
atoms  volume (Å³ an atom)
40     12.611

Our DFT code, linear response in r²SCAN+U, polymorph S5, in a first state, with U in = Ni 4.0 eV, cell repeated 2×1×1
Crystal: 80 atoms, lattice volume = 1008.918 Å³
Ni (atom 24 and its equivalents): n₀ = 8.6503, χ₀ = -0.1683 eV⁻¹, χ = -0.0736 eV⁻¹, U = 7.646 eV
Ni (atom 25 and its equivalents): n₀ = 8.6476, χ₀ = -0.1798 eV⁻¹, χ = -0.0766 eV⁻¹, U = 7.489 eV
Ni (atom 26 and its equivalents): n₀ = 8.3123, χ₀ = -0.1054 eV⁻¹, χ = -0.0741 eV⁻¹, U = 4.001 eV
Ni (atom 27 and its equivalents): n₀ = 8.3124, χ₀ = -0.1054 eV⁻¹, χ = -0.0742 eV⁻¹, U = 3.994 eV
Ni (atom 28 and its equivalents): n₀ = 8.6451, χ₀ = -0.1792 eV⁻¹, χ = -0.0765 eV⁻¹, U = 7.481 eV
Ni (atom 29 and its equivalents): n₀ = 8.6492, χ₀ = -0.1679 eV⁻¹, χ = -0.0735 eV⁻¹, U = 7.644 eV
Ni (atom 30 and its equivalents): n₀ = 8.3224, χ₀ = -0.1092 eV⁻¹, χ = -0.0760 eV⁻¹, U = 3.990 eV
Ni (atom 31 and its equivalents): n₀ = 8.3222, χ₀ = -0.1092 eV⁻¹, χ = -0.0760 eV⁻¹, U = 3.997 eV

Our DFT code, linear response in r²SCAN+U, polymorph S5, in the lowest state of the search below, with U in = Ni 5.78 eV, cell repeated 2×1×1
Crystal: 80 atoms, lattice volume = 1008.918 Å³
Ni (atom 24 and its equivalents): n₀ = 8.6100, χ₀ = -0.1551 eV⁻¹, χ = -0.0737 eV⁻¹, U = 7.128 eV
Ni (atom 25 and its equivalents): n₀ = 8.5806, χ₀ = -0.1598 eV⁻¹, χ = -0.0780 eV⁻¹, U = 6.564 eV
Ni (atom 26 and its equivalents): n₀ = 8.2620, χ₀ = -0.0833 eV⁻¹, χ = -0.0623 eV⁻¹, U = 4.046 eV
Ni (atom 27 and its equivalents): n₀ = 8.2619, χ₀ = -0.0833 eV⁻¹, χ = -0.0623 eV⁻¹, U = 4.038 eV
Ni (atom 28 and its equivalents): n₀ = 8.5750, χ₀ = -0.1587 eV⁻¹, χ = -0.0781 eV⁻¹, U = 6.501 eV
Ni (atom 29 and its equivalents): n₀ = 8.6074, χ₀ = -0.1545 eV⁻¹, χ = -0.0738 eV⁻¹, U = 7.083 eV
Ni (atom 30 and its equivalents): n₀ = 8.2694, χ₀ = -0.0859 eV⁻¹, χ = -0.0638 eV⁻¹, U = 4.047 eV
Ni (atom 31 and its equivalents): n₀ = 8.2696, χ₀ = -0.0860 eV⁻¹, χ = -0.0638 eV⁻¹, U = 4.055 eV
